# Searches of neighbouring compositions: La2Cr5O18

DFT here is VASP in r²SCAN+rVV10. “The potential” is a learned interatomic potential.

La2CrO6, as DFT relaxed it:
P-1; a 5.810, b 5.814, c 8.112, α 98.5, β 102.1, γ 90.4
La 2i 0.547 0.285 0.157
La 2i 0.957 0.217 0.842
Cr 2i 0.202 0.271 0.444
O 2i 0.258 0.504 0.367
O 2i 0.636 0.930 0.632
O 2i 0.929 0.176 0.366
O 2i 0.250 0.507 0.003
O 2i 0.750 0.996 0.001
O 2i 0.257 0.320 0.655
La has 8 O at 2.37–2.81 Å; Cr has 4 O at 1.64–1.65 Å.

The relaxation of La2CrO6 on the coarser k-mesh, printed by the script:
step   energy/eV  volume/Å³  force/(eV/Å)  pressure/GPa  cycles
   1  -274.75347    265.866        0.3732        -0.693      90
   2  -274.77147    264.699        0.0152         0.187      27
   3  -274.77132    265.043        0.0113        -0.108      48
   4  -274.77155    264.856        0.0035         0.024      34

VASP's OSZICAR for La2CrO6, on the final 4×4×3 k-mesh:
       N       E                     dE             d eps       ncg     rms          rms(c)
DAV:   1    -0.291734818093E+03   -0.29173E+03   -0.43682E+01  9880   0.107E+02    0.410E+01
DAV:   2    -0.319376934985E+03   -0.27642E+02   -0.13171E+02  8473   0.398E+02    0.399E+01
DAV:   3    -0.279873958286E+03    0.39503E+02   -0.42723E+01  9256   0.146E+02    0.180E+01
DAV:   4    -0.275707231421E+03    0.41667E+01   -0.39880E+00  8545   0.485E+01    0.903E+00
DAV:   5    -0.274924375285E+03    0.78286E+00   -0.23753E+00  8744   0.236E+01    0.450E+00
DAV:   6    -0.274721731110E+03    0.20264E+00   -0.10165E+00  9464   0.196E+01    0.838E-01
DAV:   7    -0.274776418769E+03   -0.54688E-01   -0.46187E-01  9880   0.957E+00    0.149E+00
DAV:   8    -0.274770395526E+03    0.60232E-02   -0.10999E-01  9848   0.635E+00    0.714E-01
DAV:   9    -0.274775215135E+03   -0.48196E-02   -0.39120E-02  9880   0.296E+00    0.683E-01
DAV:  10    -0.274770750485E+03    0.44647E-02   -0.23501E-02  9728   0.312E+00    0.287E-01
DAV:  11    -0.274772220925E+03   -0.14704E-02   -0.11852E-02  9512   0.176E+00    0.285E-01
DAV:  12    -0.274772157909E+03    0.63016E-04   -0.33274E-03  8096   0.200E+00    0.229E-01
DAV:  13    -0.274772535386E+03   -0.37748E-03   -0.36451E-03  9848   0.588E-01    0.252E-01
DAV:  14    -0.274772578813E+03   -0.43427E-04   -0.81366E-04  8608   0.444E-01    0.243E-01
DAV:  15    -0.274772728282E+03   -0.14947E-03   -0.36338E-04  8008   0.220E-01    0.270E-01
DAV:  16    -0.274772023250E+03    0.70503E-03   -0.11930E-03  8656   0.105E+00    0.841E-02
DAV:  17    -0.274772051954E+03   -0.28704E-04   -0.57221E-04  9808   0.307E-01    0.945E-02
DAV:  18    -0.274772076240E+03   -0.24285E-04   -0.13109E-04  8064   0.160E-01    0.993E-02
DAV:  19    -0.274772067186E+03    0.90537E-05   -0.31666E-05  6192   0.120E-01    0.904E-02
DAV:  20    -0.274772036254E+03    0.30932E-04   -0.15409E-05  5200   0.114E-01    0.630E-02
DAV:  21    -0.274772042135E+03   -0.58811E-05   -0.75645E-05  7096   0.103E-01    0.387E-02
DAV:  22    -0.274772027903E+03    0.14232E-04   -0.17397E-05  5024   0.110E-01    0.236E-02
DAV:  23    -0.274772012365E+03    0.15538E-04   -0.46470E-05  5768   0.113E-01    0.176E-02
DAV:  24    -0.274772014115E+03   -0.17498E-05   -0.22001E-05  5568   0.844E-02
   1 F= -.27477201E+03 E0= -.27477201E+03  d E =-.110000E-17

La2Cr4O15, as DFT relaxed it:
P-1; a 7.048, b 9.537, c 9.754, α 102.5, β 92.1, γ 109.4
La 2i 0.661 0.463 0.813
La 2i 0.398 0.977 0.192
Cr 2i 0.734 0.727 0.528
Cr 2i 0.791 0.866 0.091
Cr 2i 0.805 0.222 0.513
Cr 2i 0.756 0.373 0.116
O 2i 0.670 0.874 0.586
O 2i 0.982 0.053 0.824
O 2i 0.698 0.217 0.662
O 2i 0.435 0.399 0.594
O 2i 0.647 0.496 0.090
O 2i 0.685 0.077 0.385
O 2i 0.231 0.344 0.343
O 2i 0.045 0.215 0.550
O 2i 0.217 0.707 0.047
O 2i 0.699 0.992 0.044
O 2i 0.379 0.212 0.810
O 2i 0.790 0.737 0.953
O 2i 0.816 0.374 0.473
O 2i 0.024 0.536 0.791
O 2i 0.395 0.750 0.810
La has 9 O at 2.45–2.76 Å; Cr has 4 O at 1.57–1.74 Å.

The relaxation of La2Cr4O15 on the coarser k-mesh, printed by the script:
step   energy/eV  volume/Å³  force/(eV/Å)  pressure/GPa  cycles
   1   -522.1707     606.75        0.7178        -1.979       5
   2   -522.1707     606.75        0.7186        -1.995      18
   3  -522.17456    594.693        0.7061        -1.301      22
   4  -522.26947    598.277         0.046         0.154      19
   5  -522.27185     599.46        0.0128        -0.112      30

VASP's OSZICAR for La2Cr4O15, on the final 4×3×3 k-mesh:
       N       E                     dE             d eps       ncg     rms          rms(c)
DAV:   1    -0.543161362076E+03   -0.54316E+03   -0.65644E+01 14562   0.119E+02    0.349E+01
DAV:   2    -0.550827584305E+03   -0.76662E+01   -0.10341E+02 13482   0.199E+02    0.540E+01
DAV:   3    -0.521215222657E+03    0.29612E+02   -0.48791E+01 11475   0.178E+02    0.794E+00
DAV:   4    -0.522010977636E+03   -0.79575E+00   -0.14603E+01 16083   0.542E+01    0.346E+00
DAV:   5    -0.522264668458E+03   -0.25369E+00   -0.33369E+00 16065   0.188E+01    0.283E+00
DAV:   6    -0.522248720764E+03    0.15948E-01   -0.81182E-01 16236   0.113E+01    0.136E+00
DAV:   7    -0.522257045237E+03   -0.83245E-02   -0.29322E-01 16398   0.469E+00    0.581E-01
DAV:   8    -0.522264851179E+03   -0.78059E-02   -0.14357E-01 16398   0.388E+00    0.418E-01
DAV:   9    -0.522270005000E+03   -0.51538E-02   -0.65804E-02 16416   0.251E+00    0.375E-01
DAV:  10    -0.522272221757E+03   -0.22168E-02   -0.28161E-02 16416   0.158E+00    0.268E-01
DAV:  11    -0.522273482664E+03   -0.12609E-02   -0.14929E-02 16416   0.112E+00    0.253E-01
DAV:  12    -0.522273330341E+03    0.15232E-03   -0.78609E-03 16416   0.963E-01    0.966E-02
DAV:  13    -0.522273813695E+03   -0.48335E-03   -0.55301E-03 16416   0.586E-01    0.723E-02
DAV:  14    -0.522274041908E+03   -0.22821E-03   -0.27216E-03 15228   0.491E-01    0.425E-02
DAV:  15    -0.522274152969E+03   -0.11106E-03   -0.11154E-03 12825   0.292E-01    0.336E-02
DAV:  16    -0.522274209753E+03   -0.56784E-04   -0.60423E-04 12825   0.220E-01    0.180E-02
DAV:  17    -0.522274232951E+03   -0.23198E-04   -0.29493E-04 12609   0.167E-01    0.113E-02
DAV:  18    -0.522274245260E+03   -0.12310E-04   -0.16088E-04 12429   0.115E-01    0.632E-03
DAV:  19    -0.522274251919E+03   -0.66594E-05   -0.72876E-05 11007   0.952E-02
   1 F= -.52227425E+03 E0= -.52227425E+03  d E =-.148299E-31

La2Cr3O12, as DFT relaxed it:
C2/c; a 18.282, b 7.172, c 8.340, α 90.0, β 101.5, γ 90.0
La 8f 0.651 0.092 0.534
Cr 8f 0.690 0.583 0.691
Cr 4e 0.500 0.103 0.250
O 8f 0.702 0.349 0.384
O 8f 0.359 0.605 0.335
O 8f 0.523 0.225 0.416
O 8f 0.424 0.975 0.249
O 8f 0.723 0.961 0.328
O 8f 0.653 0.750 0.569
La has 9 O at 2.46–2.67 Å; Cr has 4 O at 1.62–1.66 Å.

The relaxation of La2Cr3O12 on the coarser k-mesh, printed by the script:
step   energy/eV  volume/Å³  force/(eV/Å)  pressure/GPa  cycles
   1  -440.21495    540.606        0.4426        -1.205      54
   2  -440.17825    551.487        0.4633        -2.174      33
   3  -440.27797    540.975        0.0243         0.043      30
   4  -440.27792    538.576        0.0296        -0.165      29
   5  -440.18589    522.757        0.1072         1.392      43
   6  -440.27314    535.648        0.0216         0.114      54

VASP's OSZICAR for La2Cr3O12, on the final 4×3×3 k-mesh:
       N       E                     dE             d eps       ncg     rms          rms(c)
DAV:   1    -0.444141835715E+03   -0.44414E+03   -0.11027E+01 10596   0.659E+01    0.159E+01
DAV:   2    -0.447482621226E+03   -0.33408E+01   -0.21528E+01 10866   0.110E+02    0.252E+01
DAV:   3    -0.440010408362E+03    0.74722E+01   -0.81528E+00  9554   0.826E+01    0.315E+00
DAV:   4    -0.440347799018E+03   -0.33739E+00   -0.30974E+00 12524   0.267E+01    0.413E+00
DAV:   5    -0.440523769816E+03   -0.17597E+00   -0.94177E-01 13156   0.790E+00    0.564E+00
DAV:   6    -0.440664023422E+03   -0.14025E+00   -0.40470E-01 13300   0.658E+00    0.651E+00
DAV:   7    -0.440551371591E+03    0.11265E+00   -0.10690E-01 13276   0.455E+00    0.563E+00
DAV:   8    -0.440480486221E+03    0.70885E-01   -0.30447E-02 11540   0.341E+00    0.506E+00
DAV:   9    -0.440434069691E+03    0.46417E-01   -0.33872E-02 13212   0.199E+00    0.453E+00
DAV:  10    -0.440417762428E+03    0.16307E-01   -0.14393E-02 13300   0.141E+00    0.428E+00
DAV:  11    -0.440404938220E+03    0.12824E-01   -0.80461E-03 13300   0.944E-01    0.407E+00
DAV:  12    -0.440421875450E+03   -0.16937E-01   -0.25367E-03 12884   0.857E-01    0.420E+00
DAV:  13    -0.440297097298E+03    0.12478E+00   -0.10745E-01 11756   0.372E+00    0.274E+00
DAV:  14    -0.440273294564E+03    0.23803E-01   -0.19800E-01 13300   0.302E+00    0.160E+00
DAV:  15    -0.440292217830E+03   -0.18923E-01   -0.38713E-02 13116   0.239E+00    0.187E+00
DAV:  16    -0.440288629892E+03    0.35879E-02   -0.46045E-03 12196   0.113E+00    0.174E+00
DAV:  17    -0.440269684984E+03    0.18945E-01   -0.36177E-02 12052   0.228E+00    0.124E+00
DAV:  18    -0.440272735349E+03   -0.30504E-02   -0.26409E-02 13124   0.152E+00    0.102E+00
DAV:  19    -0.440274271700E+03   -0.15364E-02   -0.59969E-03 13284   0.767E-01    0.849E-01
DAV:  20    -0.440277628518E+03   -0.33568E-02   -0.42808E-03 12148   0.679E-01    0.829E-01
DAV:  21    -0.440278885260E+03   -0.12567E-02   -0.24268E-03 11888   0.390E-01    0.809E-01
DAV:  22    -0.440278366590E+03    0.51867E-03   -0.31410E-04 11916   0.243E-01    0.759E-01
DAV:  23    -0.440277540055E+03    0.82654E-03   -0.26189E-04  9518   0.183E-01    0.649E-01
DAV:  24    -0.440278030378E+03   -0.49032E-03   -0.13549E-04  8892   0.201E-01    0.607E-01
DAV:  25    -0.440276074168E+03    0.19562E-02   -0.12280E-03 11886   0.339E-01    0.445E-01
DAV:  26    -0.440275881399E+03    0.19277E-03   -0.57364E-04 11476   0.235E-01    0.411E-01
DAV:  27    -0.440274495574E+03    0.13858E-02   -0.19276E-03 11916   0.383E-01    0.264E-01
DAV:  28    -0.440274328672E+03    0.16690E-03   -0.12563E-03 11556   0.317E-01    0.232E-01
DAV:  29    -0.440273678938E+03    0.64973E-03   -0.29804E-03 12284   0.484E-01    0.106E-01
DAV:  30    -0.440273916089E+03   -0.23715E-03   -0.34058E-03 12020   0.438E-01    0.184E-01
DAV:  31    -0.440273988542E+03   -0.72453E-04   -0.81555E-04 11380   0.324E-01    0.188E-01
DAV:  32    -0.440274032106E+03   -0.43564E-04   -0.30567E-04  9444   0.144E-01    0.248E-01
DAV:  33    -0.440274070333E+03   -0.38227E-04   -0.13095E-04  8804   0.136E-01    0.265E-01
DAV:  34    -0.440274074220E+03   -0.38866E-05   -0.23094E-05  6036   0.877E-02
   1 F= -.44027407E+03 E0= -.44027407E+03  d E =-.159195E-28

La2Cr2O9, as DFT relaxed it:
P-1; a 6.739, b 6.800, c 8.541, α 68.5, β 73.7, γ 85.0
La 2i 0.324 0.687 0.884
La 2i 0.308 0.683 0.357
Cr 2i 0.245 0.150 0.460
Cr 2i 0.842 0.742 0.141
O 2i 0.665 0.925 0.139
O 2i 0.939 0.192 0.843
O 2i 0.933 0.668 0.548
O 2i 0.256 0.473 0.693
O 2i 0.683 0.915 0.715
O 2i 0.832 0.062 0.373
O 2i 0.896 0.679 0.967
O 2i 0.575 0.430 0.863
O 2i 0.550 0.744 0.529
La has 6 or 7 O at 2.21–2.72 Å; Cr has 4 O at 1.61–1.65 Å.

The relaxation of La2Cr2O9 on the coarser k-mesh, printed by the script:
step   energy/eV  volume/Å³  force/(eV/Å)  pressure/GPa  cycles
   1  -357.50156     351.38        0.4462        -1.375      75
   2  -357.48698    344.391        0.4456         0.147      23
   3  -357.53885    349.406        0.0276        -0.007      24

VASP's OSZICAR for La2Cr2O9, on the final 4×4×3 k-mesh:
DAV:  10    -0.357581418594E+03   -0.48308E-02   -0.12478E-01 13960   0.368E+00    0.234E+00
DAV:  11    -0.357637279323E+03   -0.55861E-01   -0.55451E-02 13032   0.397E+00    0.287E+00
DAV:  12    -0.357527898935E+03    0.10938E+00   -0.11201E-01 13144   0.848E+00    0.930E-01
DAV:  13    -0.357537155685E+03   -0.92567E-02   -0.86929E-02 14040   0.299E+00    0.740E-01
DAV:  14    -0.357539532547E+03   -0.23769E-02   -0.21925E-02 14040   0.192E+00    0.698E-01
DAV:  15    -0.357540414242E+03   -0.88170E-03   -0.81766E-03 13992   0.105E+00    0.678E-01
DAV:  16    -0.357540671923E+03   -0.25768E-03   -0.34587E-03 14040   0.764E-01    0.667E-01
DAV:  17    -0.357540031456E+03    0.64047E-03   -0.14295E-03 11656   0.690E-01    0.606E-01
DAV:  18    -0.357540054728E+03   -0.23272E-04   -0.33980E-03 13960   0.486E-01    0.441E-01
DAV:  19    -0.357540521293E+03   -0.46657E-03   -0.30877E-03 14040   0.589E-01    0.379E-01
DAV:  20    -0.357540783573E+03   -0.26228E-03   -0.10940E-03 14016   0.411E-01    0.395E-01
DAV:  21    -0.357541630149E+03   -0.84658E-03   -0.15195E-03 13400   0.324E-01    0.487E-01
DAV:  22    -0.357542943703E+03   -0.13136E-02   -0.13146E-03 13992   0.356E-01    0.656E-01
DAV:  23    -0.357545069211E+03   -0.21255E-02   -0.17447E-03 13392   0.484E-01    0.844E-01
DAV:  24    -0.357547091837E+03   -0.20226E-02   -0.18253E-03 13392   0.399E-01    0.992E-01
DAV:  25    -0.357548057272E+03   -0.96544E-03   -0.90741E-04 13240   0.373E-01    0.106E+00
DAV:  26    -0.357547670320E+03    0.38695E-03   -0.28100E-04 11112   0.217E-01    0.105E+00
DAV:  27    -0.357551688341E+03   -0.40180E-02   -0.17714E-03 13632   0.476E-01    0.126E+00
DAV:  28    -0.357552898630E+03   -0.12103E-02   -0.11372E-03 13016   0.340E-01    0.133E+00
DAV:  29    -0.357552466221E+03    0.43241E-03   -0.29762E-04 10920   0.220E-01    0.133E+00
DAV:  30    -0.357554913475E+03   -0.24473E-02   -0.10327E-03 12600   0.210E-01    0.147E+00
DAV:  31    -0.357554911570E+03    0.19045E-05   -0.24031E-04 10512   0.205E-01    0.148E+00
DAV:  32    -0.357557091799E+03   -0.21802E-02   -0.60772E-04 12480   0.238E-01    0.161E+00
DAV:  33    -0.357550025792E+03    0.70660E-02   -0.39983E-03 12448   0.619E-01    0.133E+00
DAV:  34    -0.357549013799E+03    0.10120E-02   -0.21250E-03 12792   0.417E-01    0.125E+00
DAV:  35    -0.357547414210E+03    0.15996E-02   -0.14533E-03 12792   0.385E-01    0.114E+00
DAV:  36    -0.357546979210E+03    0.43500E-03   -0.67655E-04 11216   0.331E-01    0.107E+00
DAV:  37    -0.357540027539E+03    0.69517E-02   -0.10800E-02 13816   0.108E+00    0.574E-01
DAV:  38    -0.357539478074E+03    0.54946E-03   -0.25833E-02 14040   0.119E+00    0.375E-01
DAV:  39    -0.357539670554E+03   -0.19248E-03   -0.31007E-03 12600   0.540E-01    0.421E-01
DAV:  40    -0.357540737979E+03   -0.10674E-02   -0.34506E-03 12928   0.537E-01    0.611E-01
DAV:  41    -0.357542496803E+03   -0.17588E-02   -0.34584E-03 13744   0.508E-01    0.799E-01
DAV:  42    -0.357542839785E+03   -0.34298E-03   -0.13077E-03 12792   0.463E-01    0.835E-01
DAV:  43    -0.357543128005E+03   -0.28822E-03   -0.81214E-04 11832   0.286E-01    0.847E-01
DAV:  44    -0.357543248431E+03   -0.12043E-03   -0.37725E-04 11544   0.231E-01    0.860E-01
DAV:  45    -0.357543271162E+03   -0.22732E-04   -0.17245E-04 10296   0.151E-01    0.870E-01
DAV:  46    -0.357541875415E+03    0.13957E-02   -0.36761E-04 12160   0.221E-01    0.764E-01
DAV:  47    -0.357540680868E+03    0.11945E-02   -0.13029E-03 12776   0.222E-01    0.616E-01
DAV:  48    -0.357540558008E+03    0.12286E-03   -0.40974E-04 12264   0.221E-01    0.590E-01
DAV:  49    -0.357540059908E+03    0.49810E-03   -0.87694E-04 13440   0.239E-01    0.535E-01
DAV:  50    -0.357539952199E+03    0.10771E-03   -0.42050E-04 10952   0.235E-01    0.515E-01
DAV:  51    -0.357539774132E+03    0.17807E-03   -0.28808E-04 10440   0.170E-01    0.478E-01
DAV:  52    -0.357539689248E+03    0.84883E-04   -0.14827E-04  9872   0.167E-01    0.455E-01
DAV:  53    -0.357539734188E+03   -0.44940E-04   -0.42916E-05  8168   0.108E-01    0.458E-01
DAV:  54    -0.357539763413E+03   -0.29224E-04   -0.30107E-05  6472   0.901E-02    0.445E-01
DAV:  55    -0.357539156048E+03    0.60736E-03   -0.11964E-03 12792   0.313E-01    0.275E-01
DAV:  56    -0.357539123308E+03    0.32740E-04   -0.73198E-04 12792   0.274E-01    0.246E-01
DAV:  57    -0.357539138766E+03   -0.15458E-04   -0.39476E-04 11936   0.308E-01    0.106E-01
DAV:  58    -0.357539154702E+03   -0.15936E-04   -0.12074E-04 10064   0.133E-01    0.106E-01
DAV:  59    -0.357539087608E+03    0.67094E-04   -0.15158E-04 10408   0.120E-01    0.728E-02
DAV:  60    -0.357539101812E+03   -0.14203E-04   -0.36124E-05  7600   0.121E-01    0.748E-02
DAV:  61    -0.357539111094E+03   -0.92827E-05   -0.14960E-05  5520   0.816E-02    0.775E-02
DAV:  62    -0.357539205904E+03   -0.94809E-04   -0.14992E-04 10296   0.122E-01    0.148E-01
DAV:  63    -0.357539196936E+03    0.89676E-05   -0.33746E-05  7464   0.122E-01    0.141E-01
DAV:  64    -0.357539162873E+03    0.34063E-04   -0.13417E-05  5632   0.730E-02    0.123E-01
DAV:  65    -0.357539140403E+03    0.22470E-04   -0.16785E-05  5344   0.749E-02    0.121E-01
DAV:  66    -0.357539116484E+03    0.23919E-04   -0.28110E-05  6032   0.760E-02    0.110E-01
DAV:  67    -0.357539097967E+03    0.18517E-04   -0.79141E-05  8256   0.773E-02    0.970E-02
DAV:  68    -0.357539102968E+03   -0.50011E-05   -0.81538E-06  5232   0.744E-02
   1 F= -.35753910E+03 E0= -.35753910E+03  d E =-.160805E-11

LaO2, as DFT relaxed it:
C2/m; a 6.789, b 4.117, c 6.647, α 90.0, β 97.7, γ 90.0
La 4i 0.800 0.000 0.768
O 4i 0.846 0.000 0.139
O 4i 0.573 0.000 0.426
La has 8 O at 2.40–2.68 Å; O–O contacts of 1.49 Å.

The relaxation of LaO2 on the coarser k-mesh, printed by the script:
step   energy/eV  volume/Å³  force/(eV/Å)  pressure/GPa  cycles
   1   -100.7461     92.232        0.3154        -0.527      12
   2  -100.75102     92.062        0.0225         0.039      12
   3  -100.75107     92.068        0.0011        -0.002      15

VASP's OSZICAR for LaO2, on the final 7×7×4 k-mesh:
       N       E                     dE             d eps       ncg     rms          rms(c)
DAV:   1    -0.101286625677E+03   -0.10129E+03   -0.76567E+00  8220   0.374E+01    0.531E+00
DAV:   2    -0.100706003630E+03    0.58062E+00   -0.28354E+00  8400   0.207E+01    0.705E+00
DAV:   3    -0.100754903982E+03   -0.48900E-01   -0.66222E-01  8376   0.496E+00    0.133E+00
DAV:   4    -0.100751483436E+03    0.34205E-02   -0.59806E-02  7992   0.210E+00    0.650E-01
DAV:   5    -0.100752981967E+03   -0.14985E-02   -0.40202E-02  7528   0.180E+00    0.514E-01
DAV:   6    -0.100750892331E+03    0.20896E-02   -0.10893E-02  8080   0.147E+00    0.388E-01
DAV:   7    -0.100750992547E+03   -0.10022E-03   -0.22182E-03  7864   0.384E-01    0.642E-02
DAV:   8    -0.100751022979E+03   -0.30432E-04   -0.32723E-04  8200   0.180E-01    0.674E-02
DAV:   9    -0.100751027645E+03   -0.46655E-05   -0.41461E-05  7528   0.859E-02    0.491E-02
DAV:  10    -0.100751030769E+03   -0.31241E-05   -0.82881E-06  5760   0.358E-02    0.299E-02
DAV:  11    -0.100751030586E+03    0.18230E-06   -0.28109E-06  5560   0.386E-02
   1 F= -.10075103E+03 E0= -.10075103E+03  d E =-.248373E-19

O, as DFT relaxed it:
C2/m; a 5.628, b 3.272, c 4.215, α 90.0, β 121.6, γ 90.0
O 4i 0.521 0.500 0.156
O–O contacts of 1.21 Å.

The relaxation of O on the coarser k-mesh, printed by the script:
step  energy/eV  volume/Å³  force/(eV/Å)  pressure/GPa  cycles
   1    -11.602     37.096        1.6861          -3.3      19
   2   -11.6032     36.359        1.6812        -3.323      12
   3   -11.6108     32.084        1.4125         -2.62      13
   4  -11.61164     31.813        1.3278         3.004      12
   5  -11.62405     36.474        0.3525        -0.935      14
   6  -11.62739     34.811        0.1658        -0.515      12
   7  -11.62689     31.366        0.0635          0.44      13
   8  -11.63092     33.064        0.2554        -0.515      13
   9  -11.63252     32.194          0.31        -0.506      11
  10  -11.63317      32.34        0.2846         0.635      12
  11  -11.63546     32.888        0.1296        -0.302      12
  12  -11.63578     32.996        0.1049        -0.259      11
  13  -11.63597     33.188        0.0408        -0.013      12
  14  -11.63599     33.132        0.0681        -0.212      12
  15  -11.63602     33.067        0.0033        -0.077      12

VASP's OSZICAR for O, on the final 13×12×9 k-mesh:
       N       E                     dE             d eps       ncg     rms          rms(c)
DAV:   1     0.924235647541E+02    0.92424E+02   -0.62849E+03 53452   0.767E+02
DAV:   2    -0.907791210461E+01   -0.10150E+03   -0.86574E+02 66642   0.289E+02
DAV:   3    -0.157691580468E+02   -0.66912E+01   -0.65895E+01 77135   0.691E+01
DAV:   4    -0.158821617961E+02   -0.11300E+00   -0.11291E+00 70098   0.115E+01
DAV:   5    -0.158847938028E+02   -0.26320E-02   -0.26316E-02 74327   0.192E+00
DAV:   6    -0.158848736422E+02   -0.79839E-04   -0.79832E-04 71868   0.349E-01    0.607E+00
DAV:   7    -0.115517172039E+02    0.43332E+01   -0.76151E-01 62070   0.124E+01    0.411E+00
DAV:   8    -0.116418191505E+02   -0.90102E-01   -0.29687E-01 72993   0.553E+00    0.193E+00
DAV:   9    -0.116138669976E+02    0.27952E-01   -0.87754E-02 82262   0.281E+00    0.983E-01
DAV:  10    -0.116348088133E+02   -0.20942E-01   -0.29323E-02 63256   0.196E+00    0.320E-01
DAV:  11    -0.116356508502E+02   -0.84204E-03   -0.21245E-03 70067   0.524E-01    0.127E-01
DAV:  12    -0.116357506464E+02   -0.99796E-04   -0.32597E-04 62289   0.226E-01    0.687E-02
DAV:  13    -0.116358714307E+02   -0.12078E-03   -0.10593E-04 60684   0.107E-01    0.123E-02
DAV:  14    -0.116358758761E+02   -0.44454E-05   -0.63748E-06 76452   0.201E-02    0.783E-03
DAV:  15    -0.116358775568E+02   -0.16807E-05   -0.58867E-06 61994   0.245E-02    0.395E-03
DAV:  16    -0.116358774817E+02    0.75140E-07   -0.82432E-07 63200   0.829E-03
   1 F= -.11635877E+02 E0= -.11635877E+02  d E =-.855433E-19  mag=     2.0000

The lowest of them:
P1; a 9.513, b 9.958, c 10.294, α 70.5, β 82.3, γ 89.3
La 0.891 0.803 0.561
La 0.584 0.017 0.676
La 0.380 0.600 0.323
La 0.414 0.302 0.128
Cr 0.976 0.092 0.698
Cr 0.288 0.079 0.928
Cr 0.606 0.942 0.333
Cr 0.969 0.546 0.448
Cr 0.731 0.415 0.110
Cr 0.274 0.758 0.647
Cr 0.269 0.267 0.512
Cr 0.682 0.869 0.055
Cr 0.153 0.968 0.238
Cr 0.677 0.351 0.520
Cr 0.203 0.557 0.999
Cr 0.668 0.589 0.819
O 0.860 0.392 0.493
O 0.788 0.540 0.938
O 0.247 0.663 0.824
O 0.098 0.199 0.550
O 0.143 0.999 0.063
O 0.714 0.953 0.182
O 0.325 0.569 0.098
O 0.656 0.230 0.450
O 0.015 0.573 0.584
O 0.539 0.767 0.124
O 0.377 0.146 0.578
O 0.247 0.827 0.291
O 0.584 0.468 0.181
O 0.113 0.544 0.344
O 0.310 0.653 0.558
O 0.408 0.139 0.998
O 0.852 0.010 0.641
O 0.695 0.938 0.465
O 0.409 0.866 0.617
O 0.875 0.683 0.381
O 0.855 0.387 0.203
O 0.501 0.074 0.304
O 0.902 0.192 0.776
O 0.226 0.208 0.817
O 0.059 0.976 0.803
O 0.582 0.488 0.454
O 0.054 0.601 0.056
O 0.227 0.107 0.252
O 0.287 0.399 0.565
O 0.659 0.986 0.905
O 0.322 0.341 0.341
O 0.519 0.502 0.885
O 0.520 0.793 0.374
O 0.620 0.269 0.683
O 0.665 0.766 0.766
O 0.739 0.558 0.680
O 0.131 0.845 0.599
O 0.201 0.389 0.013
O 0.680 0.271 0.086
O 0.995 0.944 0.328
O 0.814 0.777 0.038
O 0.366 0.971 0.855
La has 8 to 10 O at 2.40–2.85 Å; Cr has 4 O at 1.57–1.82 Å.

The lowest states of the two searches for La2Cr4O15, in the potential:
group  atoms  Å³/atom  meV/atom
P-1       42    14.45       0.0
P-1       42    14.45       0.0
P1        63    14.41       4.9
P1        63    14.41       4.9
P1        42    14.60       5.2
P1        21    14.28       6.4
P1        21    14.28       6.4
P-1       42    14.53       6.5
P-1       42    14.26       7.3
P-1       42    14.26       7.3
P-1       42    14.34       8.6
P-1       21    14.24       9.7

The lowest of them:
P-1; a 7.065, b 9.600, c 9.766, α 102.3, β 92.1, γ 109.3
La 2i 0.658 0.459 0.815
La 2i 0.401 0.974 0.190
Cr 2i 0.733 0.727 0.530
Cr 2i 0.790 0.864 0.089
Cr 2i 0.805 0.220 0.514
Cr 2i 0.756 0.372 0.116
O 2i 0.670 0.874 0.594
O 2i 0.983 0.055 0.829
O 2i 0.701 0.220 0.665
O 2i 0.438 0.395 0.593
O 2i 0.645 0.495 0.089
O 2i 0.681 0.074 0.389
O 2i 0.233 0.350 0.344
O 2i 0.047 0.212 0.549
O 2i 0.220 0.708 0.049
O 2i 0.694 0.990 0.042
O 2i 0.378 0.212 0.809
O 2i 0.787 0.735 0.950
O 2i 0.819 0.371 0.469
O 2i 0.023 0.538 0.794
O 2i 0.391 0.750 0.808
La has 9 O at 2.46–2.73 Å; Cr has 4 O at 1.58–1.75 Å.

The lowest states of the two searches for La2Cr3O12, in the potential:
group  atoms  Å³/atom  meV/atom
C2/c      34    15.90       0.0
P-1       34    14.26       9.7
P-1       34    14.36      12.6
P1        34    14.59      14.4
Cc        34    14.81      14.4
P-1       34    16.50      14.7
P1        34    14.05      15.4
P1        51    14.16      22.6
P1        34    13.98      23.3
P1        34    14.28      23.8
P1        34    14.13      24.0
P1        34    14.50      25.6

The lowest of them:
P-1; a 7.247, b 8.308, c 9.859, α 100.9, β 111.5, γ 90.0
La 2i 0.745 0.034 0.804
La 2i 0.560 0.533 0.804
Cr 2i 0.275 0.189 0.881
Cr 2i 0.605 0.750 0.500
Cr 2i 0.105 0.689 0.880
O 2i 0.050 0.885 0.906
O 2i 0.961 0.837 0.219
O 2i 0.750 0.917 0.547
O 2i 0.702 0.583 0.453
O 2i 0.402 0.750 0.347
O 2i 0.554 0.751 0.652
O 2i 0.683 0.828 0.945
O 2i 0.404 0.067 0.807
O 2i 0.356 0.384 0.906
O 2i 0.097 0.433 0.195
O 2i 0.764 0.329 0.945
O 2i 0.756 0.336 0.218
La has 9 O at 2.49–2.65 Å; Cr has 4 O at 1.62–1.67 Å.

The lowest states of the two searches for La2Cr2O9, in the potential:
group  atoms  Å³/atom  meV/atom
P-1       26    13.52       0.0
P-1       26    14.59      11.5
P-1       26    14.36      11.8
P-1       26    14.32      11.9
P1        26    14.46      12.7
P1        26    14.46      12.7
P-1       26    14.83      14.9
P-1       26    14.83      14.9
P-1       26    14.16      16.7
P-1       26    13.71      17.1
P-1       26    13.69      17.1
P-1       26    14.45      17.4

The lowest of them:
P-1; a 6.739, b 6.784, c 8.604, α 68.7, β 73.6, γ 85.5
La 2i 0.327 0.685 0.886
La 2i 0.311 0.682 0.357
Cr 2i 0.246 0.150 0.462
Cr 2i 0.847 0.743 0.141
O 2i 0.667 0.923 0.145
O 2i 0.934 0.189 0.842
O 2i 0.935 0.671 0.545
O 2i 0.250 0.477 0.695
O 2i 0.680 0.917 0.713
O 2i 0.828 0.063 0.371
O 2i 0.901 0.682 0.966
O 2i 0.574 0.429 0.863
O 2i 0.550 0.735 0.529
La has 6 or 7 O at 2.21–2.71 Å; Cr has 4 O at 1.61–1.66 Å.

The lowest states of the two searches for La4Cr5O21, in the potential:
group  atoms  Å³/atom  meV/atom
P1        60    14.15       0.0
P1        60    14.31       3.2
P1        60    14.16       5.6
P1        60    14.62       7.1
P1        60    14.46       7.5
P1        60    14.54       9.3
P1        60    14.28      28.9
P1        60    14.40      33.7
P1        60    14.57      38.6
P1        60    15.19      39.0
P1        60    14.98      39.0
P1        60    14.77      40.0

The lowest of them:
P1; a 9.665, b 9.906, c 10.170, α 86.8, β 69.0, γ 69.5
La 0.762 0.392 0.729
La 0.866 0.255 0.073
La 0.191 0.322 0.558
La 0.873 0.967 0.454
La 0.227 0.862 0.090
La 0.438 0.357 0.101
La 0.951 0.636 0.849
La 0.518 0.794 0.500
Cr 0.592 0.586 0.156
Cr 0.050 0.012 0.714
Cr 0.946 0.498 0.328
Cr 0.194 0.649 0.439
Cr 0.327 0.585 0.809
Cr 0.243 0.215 0.914
Cr 0.640 0.294 0.493
Cr 0.631 0.833 0.786
Cr 0.763 0.959 0.183
Cr 0.287 0.058 0.295
O 0.776 0.202 0.343
O 0.122 0.766 0.331
O 0.937 0.967 0.176
O 0.655 0.891 0.622
O 0.660 0.113 0.138
O 0.885 0.413 0.241
O 0.797 0.820 0.086
O 0.973 0.405 0.468
O 0.768 0.548 0.031
O 0.594 0.434 0.230
O 0.444 0.628 0.092
O 0.952 0.040 0.884
O 0.812 0.661 0.391
O 0.149 0.101 0.004
O 0.246 0.522 0.721
O 0.294 0.184 0.744
O 0.469 0.291 0.504
O 0.105 0.374 0.964
O 0.977 0.426 0.756
O 0.984 0.913 0.640
O 0.114 0.042 0.316
O 0.441 0.669 0.713
O 0.312 0.702 0.485
O 0.048 0.635 0.578
O 0.019 0.170 0.640
O 0.292 0.484 0.363
O 0.176 0.698 0.940
O 0.441 0.452 0.869
O 0.410 0.953 0.154
O 0.694 0.322 0.953
O 0.717 0.655 0.772
O 0.563 0.714 0.264
O 0.112 0.508 0.218
O 0.282 0.227 0.279
O 0.637 0.456 0.518
O 0.726 0.891 0.857
O 0.702 0.197 0.614
O 0.443 0.880 0.881
O 0.395 0.198 0.958
O 0.340 0.011 0.432
O 0.237 0.929 0.687
O 0.673 0.944 0.353
La has 5 to 8 O at 2.24–2.73 Å; Cr has 4 O at 1.61–1.71 Å.

The lowest states of the two searches for La2CrO6, in the potential:
group  atoms  Å³/atom  meV/atom
P-1       18    14.77       0.0
P-1       18    14.77       0.0
C2/c      18    14.07       8.1
C2/c      18    14.07       8.1
C2        18    14.77      12.9
C2        18    14.77      12.9
P1        36    14.28      14.8
P1        36    14.23      15.8
P1        36    14.23      15.8
P1        36    14.15      20.8
P1        36    14.15      20.8
P1        36    14.25      24.2

The lowest of them:
P-1; a 5.808, b 5.811, c 8.145, α 98.8, β 101.7, γ 90.2
La 2i 0.546 0.286 0.155
La 2i 0.959 0.217 0.844
Cr 2i 0.201 0.270 0.442
O 2i 0.259 0.503 0.363
O 2i 0.635 0.933 0.633
O 2i 0.928 0.174 0.362
O 2i 0.250 0.506 0.003
O 2i 0.750 0.996 0.001
O 2i 0.252 0.323 0.652
La has 8 O at 2.37–2.78 Å; Cr has 4 O at 1.64–1.66 Å.
